# Thermal expansion and heat capacity: Er3Al4O4F13, polymorph S2

The nominal charges in Er3Al4O4F13 are Er +3, Al +3, O -2 and F -1.

Thermal expansion and heat capacity of polymorph S2, from harmonic phonons in the learned potential
Polymorph S2's values are those of ordering S2 (P1, 48 atoms) alone. It stands for 100% of the weight at 300 K, which is its own and that of any other orderings that weren't calculated and are assigned to it. It is periodic, so disorder among the sites isn't included.
| At 300 K | Value | Error bar | The bar covers |
| --- | --- | --- | --- |
| Volume expansion, first order (10⁻⁶/K) | 20.9 | ±0.3 | supercell, mesh and strain; the two theories |
| Volume expansion, quasi-harmonic over volume (10⁻⁶/K) | 21.2 | ±0.4 | the two theories; the fit's range |
| Grüneisen parameter, αBV/Cv | 0.54 | ±0.01 | supercell, mesh and strain; the two theories |
| Cp (J/(K mol of atoms)) | 19.22 | ±0.01 | supercell, mesh and strain; the expansion's bar |
| Vibrational entropy (J/(K mol of atoms)) | 20.21 | ±0.01 | supercell, mesh and strain |
| Static bulk modulus (GPa) | 66.8 | ±0.1 | supercell, mesh and strain |
| Bulk modulus, quasi-harmonic over volume (GPa) | 63.8 | ±0.1 | the fit's range |
| Cp (J/(g K)) | 0.501 | ±0.001 | supercell, mesh and strain; the expansion's bar |
| Debye temperature of the hot limit, from the mean square frequency (K) | 764 | not calculated | nothing |

Linear expansion of S2 at 300 K, to first order (10⁻⁶/K)
| Run | Along a | Along b | Along c | Least principal value | Middle | Greatest |
| --- | --- | --- | --- | --- | --- | --- |
| Main | 3.3 | 4.8 | 12.2 | 1.4 | 6.4 | 13.0 |
| Repeated with other settings | 3.4 | 4.9 | 12.1 | 1.5 | 6.3 | 13.0 |

Against temperature
| T (K) | Volume expansion, first order (10⁻⁶/K) | Volume expansion, quasi-harmonic over volume (10⁻⁶/K) | Cp, first order (J/(g K)) | Bulk modulus, quasi-harmonic over volume (GPa) |
| --- | --- | --- | --- | --- |
| 100 | 7.3 | 7.9 | 0.211 | 65.3 |
| 200 | 16.1 | 16.4 | 0.398 | 64.6 |
| 300 | 20.9 | 21.2 | 0.501 | 63.8 |
| 400 | 23.4 | 23.7 | 0.556 | 63.0 |
| 600 | 25.7 | 26.2 | 0.608 | 61.6 |
| 900 | 26.9 | none | 0.637 | none |

Sources of the error bar on the first-order volume expansion of S2, added in quadrature
| Source | Arithmetic | Change (10⁻⁶/K) |
| --- | --- | --- |
| supercell, mesh and strain | 20.79 − 20.85 | −0.06 |
| the two theories | 21.16 − 20.85 | 0.31 |

Limits and warnings
No bar covers anharmonicity beyond the quasi-harmonic level or the functional's error.
No separate long-range electric term is added to the phonons, so the splitting of longitudinal from transverse optical modes is missing at Γ and rough near it.
Values above room temperature assume that the phase survives.

Wall time and hardware
The relaxation and the phonons at rest, under strain and at each volume, with their tests, in the learned potential, for S2 (48 atoms in the cell): 189 s on one H100 and 20 CPU cores, both shared with up to five other calculations.


The route over volume fits a parabola to the phonons' free energy and entropy. On the same volumes, other polynomials give:
| T (K) | Fit | Volume expansion (10⁻⁶/K) | Bulk modulus (GPa) |
| --- | --- | --- | --- |
| 300 | Parabola, as above | 21.2 | 63.8 |
| 300 | Cubic | 20.1 | 66.6 |
| 300 | Quartic | 19.7 | 68.0 |
So these quasi-harmonic values hang on the fit's order, which no bar covers. The higher orders also follow the noise more, so they
  don't replace the parabola's.